# Excerpts of the magnetic runs: Ga3CoCl6 (part 1 of 5)

The nominal charges in Ga3CoCl6 are Ga +1, Co +3 and Cl -1.

Starting structure, polymorph F1 (state F1-1), from a relaxation in r²SCAN+rVV10 that didn't meet its tolerances
atoms  volume (Å³ an atom)
40     24.957

Our DFT code, linear response in r²SCAN+U, polymorph F1, in a first state, with U in = Co 4.0 eV, cell repeated 1×1×1
Crystal: 40 atoms, lattice volume = 998.283 Å³
Co (atom 24 and its equivalents): n₀ = 7.2334, χ₀ = -0.0752 eV⁻¹, χ = -0.0571 eV⁻¹, U = 4.224 eV
Co (atom 25 and its equivalents): n₀ = 8.0874, χ₀ = -0.4580 eV⁻¹, χ = -0.1025 eV⁻¹, U = 7.570 eV
Co (atom 26 and its equivalents): n₀ = 7.2359, χ₀ = -0.0811 eV⁻¹, χ = -0.0604 eV⁻¹, U = 4.230 eV
Co (atom 27 and its equivalents): n₀ = 8.1823, χ₀ = -0.5068 eV⁻¹, χ = -0.0957 eV⁻¹, U = 8.475 eV

Our DFT code, linear response in r²SCAN+U, polymorph F1, in the lowest state of the search below, with U in = Co 6.12 eV, cell repeated 1×1×1
Crystal: 40 atoms, lattice volume = 998.283 Å³
Co (atom 24 and its equivalents): n₀ = 7.1865, χ₀ = -0.0548 eV⁻¹, χ = -0.0449 eV⁻¹, U = 4.041 eV
Co (atom 25 and its equivalents): n₀ = 8.0193, χ₀ = -0.3103 eV⁻¹, χ = -0.0965 eV⁻¹, U = 7.142 eV
Co (atom 26 and its equivalents): n₀ = 7.1860, χ₀ = -0.0580 eV⁻¹, χ = -0.0469 eV⁻¹, U = 4.081 eV
Co (atom 27 and its equivalents): n₀ = 8.1463, χ₀ = -0.4125 eV⁻¹, χ = -0.1021 eV⁻¹, U = 7.371 eV

U by element, polymorph F1. The U used comes from the state before the last search, as the mean over that element's sites, and the last column is how far it moves when recalculated in that search's lowest state
element  U used (eV)  from             change (eV)
Co       6.12         linear response  -0.46

Occupation-matrix control in r²SCAN+U, polymorph F1, Co with 7 electrons on two of the cell's four Co ions, over which the whole cell's energy is shared, while the others start as they last ended: 12 of 12 starts converged (the shell has 10 high-spin fillings), and the lowest 10 are listed
start                            above lowest (eV an ion)  gap (eV)  moments (μB)
↑ z2 xz yz x2-y2 xy, ↓ xz xy     0.0000                    1.82      Co |m| 0.75 to 2.74 Ga |m| 0.00 to 0.10
↑ z2 xz yz x2-y2 xy, ↓ xz yz     0.0000                    1.82      Co |m| 0.75 to 2.74 Ga |m| 0.00 to 0.10
↑ z2 xz yz x2-y2 xy, ↓ z2 xy     0.0000                    1.82      Co |m| 0.75 to 2.74 Ga |m| 0.00 to 0.10
↑ z2 xz yz x2-y2 xy, ↓ x2-y2 xy  0.0000                    1.82      Co |m| 0.75 to 2.74 Ga |m| 0.00 to 0.10
↑ z2 xz yz x2-y2 xy, ↓ yz x2-y2  0.0000                    1.82      Co |m| 0.75 to 2.74 Ga |m| 0.00 to 0.10
↑ z2 xz yz x2-y2 xy, ↓ xz x2-y2  0.0000                    1.82      Co |m| 0.75 to 2.74 Ga |m| 0.00 to 0.10
↑ z2 xz yz x2-y2 xy, ↓ yz xy     0.0089                    1.82      Co |m| 0.75 to 2.74 Ga |m| 0.00 to 0.10
↑ z2 xz yz x2-y2 xy, ↓ z2 yz     0.0089                    1.82      Co |m| 0.75 to 2.74 Ga |m| 0.00 to 0.10
↑ z2 xz yz x2-y2 xy, ↓ z2 xz     0.0151                    1.82      Co |m| 0.75 to 2.74 Ga |m| 0.00 to 0.10
↑ z2 xz yz x2-y2 xy, ↓ z2 x2-y2  0.6230                    1.82      Co |m| 0.01 to 2.80 Ga |m| 0.00 to 0.10

Occupation-matrix control in r²SCAN+U, polymorph F1, Co with 6 electrons on two of the cell's four Co ions, over which the whole cell's energy is shared, while the others start as they last ended: 9 of 9 starts converged (the shell has 5 high-spin fillings), and the lowest 9 are listed
start                         above lowest (eV an ion)  gap (eV)  moments (μB)
↑ z2 xz yz x2-y2 xy, ↓ z2     0.0000                    1.79      Co |m| 0.73 to 2.74 Ga |m| 0.00 to 0.10
↑ xz yz x2-y2 xy, ↓ xz xy     0.0001                    1.80      Co |m| 0.75 to 2.74 Ga |m| 0.00 to 0.10
↑ xz yz xy, ↓ xz yz xy        0.1015                    2.86      Co |m| 0.00 to 2.74
↑ yz x2-y2 xy, ↓ yz x2-y2 xy  0.1016                    2.86      Co |m| 0.00 to 2.74
↑ z2 xz yz x2-y2 xy, ↓ yz     0.2920                    0.48      Co |m| 0.76 to 2.74
↑ z2 xz yz x2-y2 xy, ↓ xz     0.2924                    0.48      Co |m| 0.77 to 2.74
↑ z2 xz yz x2-y2 xy, ↓ x2-y2  0.2924                    0.48      Co |m| 0.74 to 2.74
↑ z2 xz yz x2-y2 xy, ↓ xy     0.3046                    0.46      Co |m| 0.77 to 2.74
↑ xz yz x2-y2 xy, ↓ yz xy     0.3046                    0.46      Co |m| 0.76 to 2.74

Our DFT code, U-ramping in r²SCAN+U, polymorph F1 (some columns)
ramp step   1: up U = 0.0000 eV  F+E_penalty+E_count = -92055.61398504 eV  (n_scf = 49, accepted)
ramp step   2: up U = 0.2500 eV  F+E_penalty+E_count = -92055.16383301 eV  (n_scf = 20, accepted)
ramp step   3: up U = 0.5000 eV  F+E_penalty+E_count = -92054.71737320 eV  (n_scf = 20, accepted)
ramp step   4: up U = 1.0000 eV  F+E_penalty+E_count = -92053.83533285 eV  (n_scf = 28, accepted)
ramp step   6: up U = 2.2500 eV  F+E_penalty+E_count = -92051.69172775 eV  (n_scf = 36, accepted)
ramp step   7: up U = 3.0000 eV  F+E_penalty+E_count = -92050.44626446 eV  (n_scf = 38, accepted)
ramp step   8: up U = 3.7500 eV  F+E_penalty+E_count = -92049.23023785 eV  (n_scf = 55, accepted)
ramp step   9: up U = 4.5000 eV  F+E_penalty+E_count = -92048.04288279 eV  (n_scf = 73, accepted)
ramp step  10: up U = 5.2500 eV  F+E_penalty+E_count = -92046.88352934 eV  (n_scf = 53, accepted)
ramp step  11: up U = 6.0000 eV  F+E_penalty+E_count = — eV  (n_scf = 90, rejected: unconverged)
ramp step  12: up U = 5.6250 eV  F+E_penalty+E_count = -92046.31419541 eV  (n_scf = 74, accepted)
ramp step  13: up U = 6.0000 eV  F+E_penalty+E_count = — eV  (n_scf = 90, rejected: unconverged)
ramp step  14: up U = 5.8125 eV  F+E_penalty+E_count = — eV  (n_scf = 90, rejected: unconverged)
ramp step  15: up U = 5.7188 eV  F+E_penalty+E_count = -92046.17293625 eV  (n_scf = 52, accepted)
(the later steps, up to the full U, are left out; the next table has where the ramp ended)

The routes to the ground state at that U, polymorph F1. Each is named for its start, which the run is free to leave. The fillings tried have the nominal charge's count of electrons, or one within an electron of it. Where none of them beat the state that the search began with, an element's lowest filling is that state's
route                          E (eV)        gap (eV)  moments (μB)
lowest of all                  -92045.77682  1.822     Co +2.74,+1.09,+2.69,-0.75 Ga |m| 0.00 to 0.10
each element's lowest filling  -92045.77549  1.802     Co +2.74,+1.09,+2.69,+0.72 Ga |m| 0.00 to 0.10
Our code's search              -92045.73183  1.817     Co +2.74,+1.09,+2.69,+0.00 Ga |m| 0.00 to 0.10
U-ramping                      -92045.57319  2.862     Co +2.74,+0.00,+2.70,-0.00

Unlike fillings after relaxation of the cell and atoms in r²SCAN+U+D4, polymorph F1. The spin orders are calculated on filling 1
state      atoms  volume (Å³ an atom)  space group  E (eV)        gap (eV)  moments (μB)
filling 1  40     26.329               P1           -92049.94575  0.925     Co +2.76,+1.46,+2.73,+1.39 Ga |m| 0.00 to 0.13
filling 2  40     26.37                P1           -92049.93203  0.912     Co +2.76,+1.46,+2.73,+1.39 Ga |m| 0.00 to 0.13
filling 3  40     26.315               P1           -92047.90403  0.852     Co +0.95,+1.45,+0.94,+1.40 Ga |m| 0.00 to 0.13

The same in HSE06+D4, polymorph F1
state      E (eV)        gap (eV)  moments (μB)
filling 1  -91868.46995  2.775     Co +2.69,+0.27,+2.66,+0.01
filling 3  -91866.60291  1.943     Co +0.92,+0.23,+0.94,-0.00

The primitive cell to which the supercells and wavevectors below refer, and its spins, polymorph F1
a =   7.6646  -0.0321  -0.0549  (Å; length 7.665)
b =  -2.4961   9.5220   0.0155  (Å; length 9.844)
c =  -1.1144  -4.2030  14.4554  (Å; length 15.095)
element  fractional position   moment (μB)
Co       0.9392 0.9898 0.5067  +2.76
Co       0.0068 0.4957 0.0220  +1.46
Co       0.1703 0.9457 0.8790  +2.73
Co       0.9677 0.4988 0.5103  +1.39

Collinear spin orders in r²SCAN+U, polymorph F1: the lowest 14 of 28, each against parallel spins in its own supercell (rows of the matrix on the primitive cell)
supercell    spins     above parallel (meV a primitive cell)  gap (eV)
101/011/002  uududdud  -10.777                                1.17
101/011/002  ududdudu  -10.119                                1.17
100/010/001  uudd      -9.489                                 1.02
200/010/001  ududdudu  -8.940                                 1.11
100/011/002  uduududd  -8.582                                 1.07
100/011/002  uudddduu  -8.458                                 1.07
101/011/002  uudddduu  -8.111                                 1.17
200/010/001  uududdud  -7.366                                 1.11
100/010/001  uduu      -7.266                                 1.02
101/011/002  uduududd  -7.184                                 1.17
100/011/002  ududdudu  -5.350                                 1.08
100/011/002  uududdud  -5.010                                 1.08
200/010/001  uduududd  -4.911                                 1.07
200/010/001  uuuddddu  -3.858                                 1.07

The order that is called the lowest from here on, polymorph F1
uududdud in 101/011/002

Heisenberg fit, E = −Σ J s·s′ over pairs of unit spins within 7.85 Å, polymorph F1: 28 orders, rms energy 5.635 meV, rms miss of an order that is left out 1.798 meV
pair   distance (Å)  pairs a cell  J (meV)         error (meV)
Co–Co  4.91–4.91     1             -0.430          0.247
Co–Co  4.94–4.95     1             -0.369          0.247
Co–Co  5.31–5.31     1             0.877           0.248
Co–Co  5.80–5.80     1             -3.056          0.245
Co–Co  5.91–5.91     1             -0.265          0.251
Co–Co  5.97–5.97     1             1.402           0.243
Co–Co  7.01–7.01     1             0.124           0.226
Co–Co  7.39–7.39     1             -0.439          0.191
Co–Co  7.66–7.66     4             -0.229          0.062
Co–Co  7.71–7.72     1             not determined
Co–Co  7.78–7.78     1             not determined
Co–Co  7.85–7.85     1             not determined




Classical Monte Carlo on the fitted couplings, without anisotropy, polymorph F1. Those that aren't determined keep the damped fit's own values. The order parameter m is the root of the spins' share in their strongest wavevector, and the other columns are the largest cell's. χ is from the net moment's mean square with nothing subtracted, so in a cell with a net moment it grows with the cell
T (K)  m, 576 spins  m, 1280 spins  m, 3360 spins  C (k_B a spin)  χ (μB/T a spin)  net moment / saturation  wavevector
2      0.675         0.672          0.667          1.07            0.0674           0.006                    0.5 0.5 0.5
2.61   0.661         0.657          0.652          1.39            0.0607           0.007                    0.5 0.5 0.5
3.47   0.638         0.634          0.626          1.02            0.0675           0.008                    0.5 0.5 0.5
4.6    0.573         0.562          0.550          0.94            0.0708           0.009                    0.5 0.5 0.5
5.69   0.475         0.458          0.437          0.96            0.0608           0.009                    0.5 0.5 0.5
7.55   0.255         0.188          0.136          0.84            0.0607           0.011                    0.429 0.5 0.5
10     0.198         0.143          0.097          0.62            0.0575           0.012                    0.429 0.5 0.5
12.4   0.180         0.130          0.085          0.28            0.0516           0.013                    0.357 0.5 0.5
16.4   0.171         0.121          0.078          0.35            0.0432           0.014                    0.429 0.5 0.333

Peaks in that Monte Carlo, polymorph F1
spins  peak of m's variance (K)  maximum of smoothed C (K)  its height (k_B a spin)
576    6.61                      2.44                       1.27
1280   6.49                      2.61                       1.48
3360   6.59                      3.01                       1.52
peak of m's variance for 8 sets of couplings drawn from the fit's errors, each cooled through half as many temperatures, 576 spins (K): 8.19, 2.83, 6.09, 9.89, 8.1, 5.0, 8.92, 4.85
their standard deviation (K): 2.42
m at the lowest temperature (0.478 K), from the smallest cell to the largest: 0.713, 0.714, 0.713
the largest cell's strongest wavevector at the 40 temperatures below the peak: 0.5 0.5 0.5 at 40
its highest m there: 0.713

The lowest order after its own relaxation in r²SCAN+U+D4, polymorph F1. A supercell has its own k-mesh, so this energy doesn't compare with the primitive cell's
state         atoms  volume (Å³ an atom)  space group  E (eV)       gap (eV)  moments (μB)
lowest order  80     26.394               P1           -184099.981  1.166     Co +2.76,+1.46,-2.73,+1.40,-2.76,-1.46,+2.73,-1.40 Ga |m| 0.00 to 0.13



Our DFT code, the lowest of the runs with spin–orbit coupling, polymorph F1. Fully relativistic potentials give this energy a zero of its own.
  R²SCAN+U gives a shell that isn't half full too little orbital moment, in an f shell by several times, so its orbital and total
  moments here are unreliable
Magnetization: |M| = 0.0000 μB,  M = (+0.0000, -0.0000, -0.0000) μB
E sigma→0 (E₀):  -184005.465000 eV
--- Hubbard shell moments (per corrected site; Tr N in electrons; μ in μ_B) ---
  shell 0 (Co): Tr N=7.1694  μ_S=(-0.0000, -0.0000, +2.8107)  μ_L=(-0.0032, -0.0014, +0.0983)  μ=(-0.0032, -0.0014, +2.9091)
  shell 1 (Co): Tr N=7.8831  μ_S=(-0.0002, +0.0003, +1.5274)  μ_L=(+0.0006, -0.0006, +0.0653)  μ=(+0.0004, -0.0003, +1.5928)
  shell 2 (Co): Tr N=7.1683  μ_S=(-0.0000, +0.0000, -2.8104)  μ_L=(-0.0000, +0.0018, -0.0964)  μ=(-0.0001, +0.0018, -2.9068)
  shell 3 (Co): Tr N=7.8978  μ_S=(-0.0004, +0.0000, +1.4427)  μ_L=(-0.0006, -0.0023, +0.0650)  μ=(-0.0010, -0.0023, +1.5077)
  shell 4 (Co): Tr N=7.1694  μ_S=(+0.0000, +0.0000, -2.8107)  μ_L=(+0.0032, +0.0014, -0.0983)  μ=(+0.0032, +0.0014, -2.9091)
  (the other shells' lines are left out)

Our DFT code, high-frequency dielectric response in HSE06, polymorph F1
The run left the spins that it started with, so it sets no share of exact exchange, and the final method is HSE06+D4.

On the structure relaxed in HSE06+D4, polymorph F1 (80 atoms, P1, 24.901 Å³ an atom). The gaps are between the points of a coarse k-mesh, and so are upper limits
method and order          E (eV)         gap (eV)  net moment (μB)  moments (μB)
HSE06+D4, lowest order    -183738.59346  3.057     0.0              Co +2.67,+0.01,-2.63,+0.00,-2.67,-0.01,+2.63,-0.00
HSE06+D4, parallel spins  -183738.59299  3.053     12.0             Co +2.67,-0.00,+2.63,+0.00,+2.67,-0.00,+2.63,+0.00
runs in which some moments turned over or changed size, to under a third, and which so ended in another state than they started in: that relaxation

The lowest order's own cell after that relaxation, and its moments over 0.3 μB, polymorph F1. Some moments turned over or were lost in that relaxation, so this is no longer the lowest order
a =  -5.1136  -9.3662  -0.0378  (Å; length 10.671)
b =   9.8931  -9.3429  -0.0283  (Å; length 13.608)
c =  -3.3940   5.2690  14.2022  (Å; length 15.524)
element  fractional position   moment (μB)
Co       0.7857 0.7298 0.5063  +2.67
Co       0.3785 0.5523 0.8739  -2.63
Co       0.2857 0.2298 0.5063  -2.67
Co       0.8786 0.0523 0.8739  +2.63

Our DFT code, HSE06+D4, polymorph F1: the lowest order once more, with slower mixing and whole bands filled, since none of the final hybrid runs ended in it. It is on the structure that r²SCAN+U+D4 relaxed, at 500 eV and on a 1×1×1 k-mesh
Crystal: 80 atoms, lattice volume = 2111.507 Å³
Magnetization: 0.0000 μB (392.0000 up, 392.0000 down)
Absolute magnetization: 13.8016 μB (∫|ρ↑−ρ↓|, with the PAW one-centre terms)
E sigma→0 (E₀):  -183736.911704 eV
gap on that mesh (eV): 2.769
element  moment in r²SCAN+U (μB)  in HSE06 (μB)
Co       +2.76                    +2.69
Co       +1.46                    +0.37
Co       -2.73                    -2.66
Co       +1.40                    +0.02
Co       -2.76                    -2.69
Co       -1.46                    -0.37
Co       +2.73                    +2.66
Co       -1.40                    -0.02
runs in which some moments turned over or changed size, to under a third, and which so ended in another state than they started in: this one

Starting structure, polymorph F2 (state F2-1), as r²SCAN+rVV10 relaxed it
atoms  volume (Å³ an atom)
40     24.148

Our DFT code, linear response in r²SCAN+U, polymorph F2, in a first state, with U in = Co 4.0 eV, cell repeated 1×1×1
Crystal: 40 atoms, lattice volume = 965.919 Å³
Co (atom 24 and its equivalents): n₀ = 7.2375, χ₀ = -0.0808 eV⁻¹, χ = -0.0609 eV⁻¹, U = 4.040 eV
Co (atom 25 and its equivalents): n₀ = 8.0856, χ₀ = -0.4943 eV⁻¹, χ = -0.1003 eV⁻¹, U = 7.949 eV
Co (atom 26 and its equivalents): n₀ = 7.2259, χ₀ = -0.0746 eV⁻¹, χ = -0.0579 eV⁻¹, U = 3.885 eV
Co (atom 27 and its equivalents): n₀ = 8.1902, χ₀ = -0.5225 eV⁻¹, χ = -0.0930 eV⁻¹, U = 8.846 eV

Our DFT code, linear response in r²SCAN+U, polymorph F2, in the lowest state of an earlier search, with U in = Co 6.18 eV, cell repeated 1×1×1
Crystal: 40 atoms, lattice volume = 965.919 Å³
Co (atom 24 and its equivalents): n₀ = 7.1882, χ₀ = -0.0573 eV⁻¹, χ = -0.0464 eV⁻¹, U = 4.105 eV
Co (atom 25 and its equivalents): n₀ = 8.0182, χ₀ = -0.3195 eV⁻¹, χ = -0.0973 eV⁻¹, U = 7.147 eV
Co (atom 26 and its equivalents): n₀ = 7.1791, χ₀ = -0.0529 eV⁻¹, χ = -0.0436 eV⁻¹, U = 3.997 eV
Co (atom 27 and its equivalents): n₀ = 8.1541, χ₀ = -0.4157 eV⁻¹, χ = -0.1032 eV⁻¹, U = 7.285 eV

Our DFT code, linear response in r²SCAN+U, polymorph F2, in the lowest state of the search below, with U in = Co 5.63 eV, cell repeated 1×1×1
Crystal: 40 atoms, lattice volume = 965.919 Å³
Co (atom 24 and its equivalents): n₀ = 7.1997, χ₀ = -0.0624 eV⁻¹, χ = -0.0496 eV⁻¹, U = 4.155 eV
Co (atom 25 and its equivalents): n₀ = 8.0425, χ₀ = -0.3601 eV⁻¹, χ = -0.0993 eV⁻¹, U = 7.291 eV
Co (atom 26 and its equivalents): n₀ = 7.1902, χ₀ = -0.0575 eV⁻¹, χ = -0.0466 eV⁻¹, U = 4.047 eV
Co (atom 27 and its equivalents): n₀ = 8.2150, χ₀ = -0.4714 eV⁻¹, χ = -0.0966 eV⁻¹, U = 8.231 eV

U by element, polymorph F2. The U used comes from the state before the last search, as the mean over that element's sites, and the last column is how far it moves when recalculated in that search's lowest state
element  U used (eV)  from             change (eV)
Co       5.63         linear response  0.3

Occupation-matrix control in r²SCAN+U, polymorph F2, Co with 7 electrons on two of the cell's four Co ions, over which the whole cell's energy is shared, while the others start as they last ended: 12 of 12 starts converged (the shell has 10 high-spin fillings), and the lowest 10 are listed
start                            above lowest (eV an ion)  gap (eV)  moments (μB)
↑ z2 xz yz x2-y2 xy, ↓ x2-y2 xy  0.0000                    2.07      Co |m| 0.27 to 2.74
↑ z2 xz yz x2-y2 xy, ↓ xz yz     0.1961                    2.05      Co |m| 0.29 to 2.73
↑ z2 xz yz x2-y2 xy, ↓ xz xy     0.2071                    2.05      Co |m| 0.29 to 2.73
↑ z2 xz yz x2-y2 xy, ↓ yz xy     0.2315                    2.07      Co |m| 0.30 to 2.72
↑ z2 xz yz x2-y2 xy, ↓ z2 xy     0.4116                    2.06      Co |m| 0.27 to 2.77
↑ z2 xz yz x2-y2 xy, ↓ xz x2-y2  0.5335                    2.05      Co |m| 0.27 to 2.76
↑ z2 xz yz x2-y2 xy, ↓ z2 xz     0.5336                    2.05      Co |m| 0.27 to 2.76
↑ z2 xz yz x2-y2 xy, ↓ z2 yz     0.5791                    2.04      Co |m| 0.27 to 2.77
↑ z2 xz yz x2-y2 xy, ↓ yz x2-y2  0.5791                    2.04      Co |m| 0.28 to 2.77
↑ z2 xz yz xy, ↓ xz yz xy        0.9414                    1.96      Co |m| 0.39 to 0.98

Occupation-matrix control in r²SCAN+U, polymorph F2, Co with 6 electrons on two of the cell's four Co ions, over which the whole cell's energy is shared, while the others start as they last ended: 9 of 9 starts converged (the shell has 5 high-spin fillings), and the lowest 9 are listed. Heights are counted from the state that the search began with, which lies below them all
start                         above lowest (eV an ion)  gap (eV)  moments (μB)
↑ z2 xz yz xy, ↓ yz xy        0.0001                    2.07      Co |m| 0.39 to 2.74
↑ xz yz x2-y2 xy, ↓ yz xy     0.0001                    2.07      Co |m| 0.37 to 2.74
↑ xz yz xy, ↓ xz yz xy        0.0442                    2.67      Co |m| 0.00 to 2.74
↑ z2 yz xy, ↓ z2 yz xy        0.0442                    2.67      Co |m| 0.00 to 2.74
↑ z2 xz yz x2-y2 xy, ↓ z2     0.3421                    0.22      Co |m| 0.43 to 2.74
↑ z2 xz yz x2-y2 xy, ↓ xy     0.3422                    0.22      Co |m| 0.47 to 2.74
↑ z2 xz yz x2-y2 xy, ↓ x2-y2  0.3569                    0.24      Co |m| 0.53 to 2.74
↑ z2 xz yz x2-y2 xy, ↓ yz     0.3570                    0.24      Co |m| 0.52 to 2.74
↑ z2 xz yz x2-y2 xy, ↓ xz     0.3711                    0.20      Co |m| 0.51 to 2.74

Our DFT code, U-ramping in r²SCAN+U, polymorph F2 (some columns)
ramp step   1: up U = 0.0000 eV  F+E_penalty+E_count = -92055.46010085 eV  (n_scf = 82, accepted)
ramp step   2: up U = 0.2500 eV  F+E_penalty+E_count = -92055.00926181 eV  (n_scf = 30, accepted)
ramp step   3: up U = 0.5000 eV  F+E_penalty+E_count = -92054.56245670 eV  (n_scf = 31, accepted)
ramp step  11: up U = 4.5000 eV  F+E_penalty+E_count = -92047.89522340 eV  (n_scf = 65, accepted)
ramp step  12: up U = 5.2500 eV  F+E_penalty+E_count = -92046.73653224 eV  (n_scf = 77, accepted)
ramp step  13: up U = 5.6300 eV  F+E_penalty+E_count = — eV  (n_scf = 90, rejected: unconverged)
ramp step  14: up U = 5.4400 eV  F+E_penalty+E_count = -92046.44728437 eV  (n_scf = 60, accepted)
ramp step  15: up U = 5.6300 eV  F+E_penalty+E_count = — eV  (n_scf = 90, rejected: unconverged)
ramp step  16: up U = 5.5350 eV  F+E_penalty+E_count = — eV  (n_scf = 90, rejected: unconverged)
ramp step  17: up U = 5.4875 eV  F+E_penalty+E_count = -92046.37524352 eV  (n_scf = 47, accepted)
ramp step  18: up U = 5.5350 eV  F+E_penalty+E_count = — eV  (n_scf = 90, rejected: unconverged)
ramp step  19: up U = 5.5112 eV  F+E_penalty+E_count = -92046.33926825 eV  (n_scf = 76, accepted)
ramp step  20: up U = 5.5350 eV  F+E_penalty+E_count = — eV  (n_scf = 90, rejected: unconverged)
ramp step  21: up U = 5.5231 eV  F+E_penalty+E_count = -92046.32129720 eV  (n_scf = 78, accepted)
(the later steps, up to the full U, are left out; the next table has where the ramp ended)

The routes to the ground state at that U, polymorph F2. Each is named for its start, which the run is free to leave. The fillings tried have the nominal charge's count of electrons, or one within an electron of it. Where none of them beat the state that the search began with, an element's lowest filling is that state's
route                          E (eV)        gap (eV)  moments (μB)
lowest of all                  -92046.2554   2.07      Co +2.70,+0.90,+2.74,+0.27
each element's lowest filling  -92046.25533  2.076     Co +2.70,+0.89,+2.74,+0.30
Our code's search              -92046.24904  2.059     Co +2.70,+0.91,+2.74,-0.37
U-ramping                      -92046.16046  2.52      Co +2.70,+0.01,+2.74,+0.34

Unlike fillings after relaxation of the cell and atoms in r²SCAN+U+D4, polymorph F2. The spin orders are calculated on filling 1
state      atoms  volume (Å³ an atom)  space group  E (eV)        gap (eV)  moments (μB)
filling 1  40     25.266               P1           -92050.36227  1.195     Co +2.72,+1.35,+2.76,-1.31 Ga |m| 0.00 to 0.12
filling 2  40     25.278               P1           -92050.33973  1.24      Co +2.72,+1.35,+2.76,-1.31 Ga |m| 0.00 to 0.12
filling 3  40     25.079               P1           -92048.45478  1.14      Co +0.99,+1.34,+0.96,-1.33 Ga |m| 0.00 to 0.12

The same in HSE06+D4, polymorph F2
state      E (eV)        gap (eV)  moments (μB)
filling 1  -91868.61545  2.691     Co +2.66,+0.01,+2.70,+0.00
filling 2  -91868.59075  2.716     Co +2.67,+0.06,+2.70,+0.00
filling 3  -91866.9296   2.327     Co +0.96,-0.00,+0.92,-0.00

The primitive cell to which the supercells and wavevectors below refer, and its spins, polymorph F2
a =   7.6530   0.0370   0.0066  (Å; length 7.653)
b =  -3.2064   8.8040   0.0097  (Å; length 9.370)
c =  -0.6682  -3.8838  14.9672  (Å; length 15.477)
element  fractional position   moment (μB)
Co       0.6821 0.3846 0.3123  +2.72
Co       0.6718 0.7787 0.2300  +1.35
Co       0.0066 0.0330 0.0061  +2.76
Co       0.3016 0.2298 0.7640  -1.31

Collinear spin orders in r²SCAN+U, polymorph F2: the lowest 14 of 36, each against parallel spins in its own supercell (rows of the matrix on the primitive cell)
supercell    spins     above parallel (meV a primitive cell)  gap (eV)
110/020/001  uuuddddu  -33.551                                1.50
101/011/002  uudddduu  -29.818                                1.43
100/020/001  uududdud  -29.750                                1.43
101/011/002  uuuddddu  -29.188                                1.44
100/011/002  udddduuu  -23.478                                1.46
101/011/002  uuuudddd  -21.078                                1.43
101/011/002  uduududd  -21.076                                1.42
100/020/001  ududdudu  -20.921                                1.43
100/020/001  uuuddddu  -20.901                                1.39
101/011/002  uududdud  -20.448                                1.43
101/011/002  udduduud  -20.435                                1.44
100/020/001  uudddduu  -20.343                                1.39
100/020/001  udddduuu  -20.247                                1.43
101/010/002  udddduuu  -19.401                                1.27

The order that is called the lowest from here on, polymorph F2
uuuddddu in 110/020/001

Heisenberg fit, E = −Σ J s·s′ over pairs of unit spins within 8.5 Å, polymorph F2: 36 orders, rms energy 17.952 meV, rms miss of an order that is left out 11.091 meV
pair   distance (Å)  pairs a cell  J (meV)         error (meV)
Co–Co  4.19–4.19     1             -0.719          1.671
Co–Co  4.85–4.85     1             -3.212          1.520
Co–Co  4.95–4.95     1             -1.104          1.577
Co–Co  5.51–5.51     1             -2.201          1.284
Co–Co  6.26–6.29     2             not determined
Co–Co  7.11–7.11     1             not determined
Co–Co  7.34–7.39     2             not determined
Co–Co  7.53–7.53     1             not determined
Co–Co  7.63–7.65     6             not determined
Co–Co  7.74–7.74     1             not determined
Co–Co  7.93–7.93     1             not determined
Co–Co  8.31–8.34     2             not determined
Co–Co  8.50–8.50     1             not determined




No Monte Carlo for polymorph F2, as the fit doesn't determine the couplings: it misses an order that is left out by over two fifths of the rms energy
range of the orders' energies, a spin, over k_B (K): 97.3

The lowest order after its own relaxation in r²SCAN+U+D4, polymorph F2. A supercell has its own k-mesh, so this energy doesn't compare with the primitive cell's
state         atoms  volume (Å³ an atom)  space group  E (eV)         gap (eV)  moments (μB)
lowest order  80     25.17                P1           -184100.83775  1.155     Co +2.72,+1.35,+2.76,-1.41,-2.72,-1.35,-2.76,+1.41 Ga |m| 0.00 to 0.12



Our DFT code, the lowest of the runs with spin–orbit coupling, polymorph F2. Fully relativistic potentials give this energy a zero of its own.
  R²SCAN+U gives a shell that isn't half full too little orbital moment, in an f shell by several times, so its orbital and total
  moments here are unreliable
Magnetization: |M| = 0.0000 μB,  M = (+0.0000, -0.0000, +0.0000) μB
E sigma→0 (E₀):  -184006.013375 eV
--- Hubbard shell moments (per corrected site; Tr N in electrons; μ in μ_B) ---
  shell 0 (Co): Tr N=7.1860  μ_S=(-0.0001, +2.7889, +0.0000)  μ_L=(-0.0061, +0.1007, +0.0009)  μ=(-0.0062, +2.8895, +0.0009)
  shell 1 (Co): Tr N=7.8984  μ_S=(+0.0001, +1.4063, +0.0002)  μ_L=(-0.0002, +0.0614, -0.0003)  μ=(-0.0001, +1.4676, -0.0002)
  shell 2 (Co): Tr N=7.1775  μ_S=(+0.0000, +2.8027, +0.0001)  μ_L=(+0.0021, +0.0952, +0.0000)  μ=(+0.0021, +2.8979, +0.0001)
  shell 3 (Co): Tr N=7.8863  μ_S=(-0.0003, -1.4583, +0.0001)  μ_L=(-0.0016, -0.0619, -0.0021)  μ=(-0.0019, -1.5202, -0.0020)
  shell 4 (Co): Tr N=7.1860  μ_S=(+0.0001, -2.7889, -0.0000)  μ_L=(+0.0061, -0.1007, -0.0009)  μ=(+0.0062, -2.8895, -0.0009)
  (the other shells' lines are left out)

Our DFT code, high-frequency dielectric response in HSE06, polymorph F2
The run left the spins that it started with, so it sets no share of exact exchange, and the final method is HSE06+D4.

On the structure relaxed in HSE06+D4, polymorph F2 (80 atoms, P1, 24.057 Å³ an atom). The gaps are between the points of a coarse k-mesh, and so are upper limits
method and order          E (eV)         gap (eV)  net moment (μB)  moments (μB)
HSE06+D4, lowest order    -183738.5478   3.087     0.0              Co +2.65,+0.02,+2.68,-0.00,-2.65,-0.02,-2.68,+0.00
HSE06+D4, parallel spins  -183738.54734  3.057     12.0             Co +2.65,+0.01,+2.68,-0.00,+2.65,+0.01,+2.68,-0.00
runs in which some moments turned over or changed size, to under a third, and which so ended in another state than they started in: that relaxation

The lowest order's own cell after that relaxation, and its moments over 0.3 μB, polymorph F2. Some moments turned over or were lost in that relaxation, so this is no longer the lowest order
a =   4.3120   8.7201  -0.0105  (Å; length 9.728)
b = -10.7237   8.7445  -0.0223  (Å; length 13.837)
c =  -0.6318  -3.8843  14.6727  (Å; length 15.191)
element  fractional position   moment (μB)
Co       0.5310 0.8506 0.3104  +2.65
Co       0.0245 0.0122 0.0098  +2.68
Co       0.0309 0.3506 0.3104  -2.65
Co       0.5245 0.5122 0.0098  -2.68

Our DFT code, HSE06+D4, polymorph F2: the lowest order once more, with slower mixing and whole bands filled, since none of the final hybrid runs ended in it. It is on the structure that r²SCAN+U+D4 relaxed, at 500 eV and on a 2×1×1 k-mesh
Crystal: 80 atoms, lattice volume = 2013.600 Å³
Magnetization: 0.0000 μB (392.0000 up, 392.0000 down)
Absolute magnetization: 13.4736 μB (∫|ρ↑−ρ↓|, with the PAW one-centre terms)
E sigma→0 (E₀):  -183736.854183 eV
gap on that mesh (eV): 2.310
element  moment in r²SCAN+U (μB)  in HSE06 (μB)
Co       +2.72                    +2.66
Co       +1.35                    +0.05
Co       +2.76                    +2.70
Co       -1.41                    -0.26
Co       -2.72                    -2.66
Co       -1.35                    -0.05
Co       -2.76                    -2.70
Co       +1.41                    +0.26
runs in which some moments turned over or changed size, to under a third, and which so ended in another state than they started in: this one

Starting structure, polymorph S193, from a relaxation in r²SCAN+rVV10 that didn't meet its tolerances
atoms  volume (Å³ an atom)
30     27.013

Our DFT code, linear response in r²SCAN+U, polymorph S193, in a first state, with U in = Co 4.0 eV, cell repeated 1×1×1
Crystal: 30 atoms, lattice volume = 810.404 Å³
Co (atom 18 and its equivalents): n₀ = 8.2008, χ₀ = -0.5000 eV⁻¹, χ = -0.0942 eV⁻¹, U = 8.617 eV
Co (atom 19 and its equivalents): n₀ = 7.2450, χ₀ = -0.0768 eV⁻¹, χ = -0.0580 eV⁻¹, U = 4.232 eV
Co (atom 20 and its equivalents): n₀ = 7.2549, χ₀ = -0.0842 eV⁻¹, χ = -0.0620 eV⁻¹, U = 4.240 eV

Our DFT code, linear response in r²SCAN+U, polymorph S193, in the lowest state of the search below, with U in = Co 5.7 eV, cell repeated 1×1×1
Crystal: 30 atoms, lattice volume = 810.404 Å³
Co (atom 18 and its equivalents): n₀ = 8.2380, χ₀ = -0.4725 eV⁻¹, χ = -0.0930 eV⁻¹, U = 8.632 eV
Co (atom 19 and its equivalents): n₀ = 7.2056, χ₀ = -0.0600 eV⁻¹, χ = -0.0481 eV⁻¹, U = 4.090 eV
Co (atom 20 and its equivalents): n₀ = 7.2119, χ₀ = -0.0647 eV⁻¹, χ = -0.0511 eV⁻¹, U = 4.127 eV

U by element, polymorph S193. The U used comes from the state before the last search, as the mean over that element's sites, and the last column is how far it moves when recalculated in that search's lowest state
element  U used (eV)  from             change (eV)
Co       5.7          linear response  -0.08

Occupation-matrix control in r²SCAN+U, polymorph S193, Co with 6 electrons on one of the cell's three Co ions, over which the whole cell's energy is shared, while the others start as they last ended: 9 of 9 starts converged, and the lowest 9 end within 1 meV an ion of each other
above lowest (eV an ion)  gap (eV)  moments (μB)
0.0000                    3.08      Co |m| 0.02 to 2.72

Occupation-matrix control in r²SCAN+U, polymorph S193, Co with 7 electrons on two of the cell's three Co ions, over which the whole cell's energy is shared, while the others start as they last ended: 12 of 12 starts converged (the shell has 10 high-spin fillings), and the lowest 10 are listed. Heights are counted from the state that the search began with, which lies below them all
start                            above lowest (eV an ion)  gap (eV)  moments (μB)
↑ z2 xz yz x2-y2 xy, ↓ x2-y2 xy  0.0015                    3.07      Co |m| 0.01 to 2.72
↑ z2 xz yz x2-y2 xy, ↓ z2 xz     0.0015                    3.07      Co |m| 0.01 to 2.72
↑ z2 xz yz x2-y2 xy, ↓ z2 yz     0.0151                    3.08      Co |m| 0.01 to 2.72
↑ z2 xz yz x2-y2 xy, ↓ yz xy     0.2194                    3.02      Co |m| 0.01 to 2.72
↑ z2 xz yz x2-y2 xy, ↓ xz yz     0.2960                    3.01      Co |m| 0.00 to 2.71
↑ z2 xz yz x2-y2 xy, ↓ xz xy     0.3288                    2.89      Co |m| 0.05 to 2.71
↑ z2 xz yz x2-y2 xy, ↓ yz x2-y2  0.4689                    3.08      Co |m| 0.01 to 2.75
↑ z2 xz yz x2-y2 xy, ↓ z2 xy     0.5077                    3.01      Co |m| 0.04 to 2.75
↑ z2 xz yz x2-y2 xy, ↓ xz x2-y2  0.7124                    2.98      Co |m| 0.03 to 2.76
↑ z2 xz yz xy, ↓ xz yz xy        1.0037                    2.38      Co |m| 0.00 to 0.93

Our DFT code, U-ramping in r²SCAN+U, polymorph S193 (some columns)
ramp step   1: up U = 0.0000 eV  F+E_penalty+E_count = -69041.06569599 eV  (n_scf = 47, accepted)
ramp step   2: up U = 0.2500 eV  F+E_penalty+E_count = -69040.78401004 eV  (n_scf = 19, accepted)
ramp step   3: up U = 0.5000 eV  F+E_penalty+E_count = -69040.50530928 eV  (n_scf = 19, accepted)
ramp step   4: up U = 1.0000 eV  F+E_penalty+E_count = -69039.95654816 eV  (n_scf = 23, accepted)
ramp step   5: up U = 1.5000 eV  F+E_penalty+E_count = -69039.41889390 eV  (n_scf = 24, accepted)
ramp step   6: up U = 2.2500 eV  F+E_penalty+E_count = -69038.63237521 eV  (n_scf = 27, accepted)
ramp step   7: up U = 3.0000 eV  F+E_penalty+E_count = -69037.86883052 eV  (n_scf = 28, accepted)
ramp step   8: up U = 3.7500 eV  F+E_penalty+E_count = -69037.12727178 eV  (n_scf = 29, accepted)
ramp step   9: up U = 4.5000 eV  F+E_penalty+E_count = -69036.40675999 eV  (n_scf = 32, accepted)
ramp step  10: up U = 5.2500 eV  F+E_penalty+E_count = -69035.70636590 eV  (n_scf = 33, accepted)
ramp step  11: up U = 5.7000 eV  F+E_penalty+E_count = -69035.29539750 eV  (n_scf = 29, accepted)

The routes to the ground state at that U, polymorph S193. Each is named for its start, which the run is free to leave. The fillings tried have the nominal charge's count of electrons, or one within an electron of it. Where none of them beat the state that the search began with, an element's lowest filling is that state's
route                          E (eV)        gap (eV)  moments (μB)
lowest of all                  -69035.2954   3.085     Co +0.00,+2.72,+2.67
each element's lowest filling  -69035.29538  3.087     Co +0.00,+2.72,+2.67
Our code's search              -69035.26513  3.078     Co +0.00,+2.72,+2.67
U-ramping                      -69035.2954   3.085     Co +0.00,+2.72,+2.67
